# A search for the first reaction for F1-1: Na5Zn3CuSi3Se3Cl18

Its self-consistent runs, the preliminary ones and those for corrections included. Energies and band edges depend on the cutoff and k-points, and different programs and functionals share no zero
| Program | Functional | Cutoff (eV) | Cell | Å³/atom | k-points | Energy (eV) | Pressure (GPa) | Largest force (eV/Å) |
| --- | --- | --- | --- | --- | --- | --- | --- | --- |
| VASP | r2scan+rvv10 (spin) | 500 | Na1Cl1 | 21.943 | 10 | −13.30872 |  | 0.0000 |
| VASP | r2scan+rvv10 | 600 | Na1Cl1 | 21.407 | 8 | −13.31157 | 0.001 | 0.0000 |
| VASP | r2scan+rvv10 | 600 | Na1Cl1 | 21.407 | 22 | −13.31333 | 0.087 | 0.0000 |
| VASP | r2scan+rvv10 (spin) | 500 | Si4Cl16 | 35.023 | 6 | −155.75667 |  | 0.0757 |
| VASP | r2scan+rvv10 | 600 | Si4Cl16 | 27.499 | 4 | −156.29109 | −0.043 | 0.0112 |
| VASP | r2scan+rvv10 | 600 | Si4Cl16 | 27.277 | 5 | −156.29468 | 0.009 | 0.0015 |
| VASP | r2scan+rvv10 | 600 | Si4Cl16 | 27.277 | 15 | −156.29579 | 0.082 | 0.0023 |
| VASP | r2scan+rvv10 (spin) | 500 | Cu6Se4 | 17.336 | 8 | −121.78538 |  | 0.0428 |
| VASP | r2scan+rvv10 (spin) | 600 | Cu6Se4 | 17.065 | 12 | −121.77537 | 0.051 | 0.0055 |
| VASP | r2scan+rvv10 | 500 | Cu6Se4 | 17.065 | 26 | −121.79115 |  | 0.0293 |
| VASP | r2scan+rvv10 (spin) | 500 | Cu6Se4 | 17.065 | 26 | −121.79847 |  | 0.0218 |
| VASP | r2scan+rvv10 (spin) | 600 | Cu6Se4 | 17.065 | 42 | −121.77270 | −0.048 | 0.0100 |
| VASP | r2scan+rvv10 (spin) | 500 | Zn1Se1 | 22.706 | 10 | −24.29481 |  | 0.0000 |
| VASP | r2scan+rvv10 | 600 | Zn1Se1 | 22.578 | 8 | −24.25036 | −0.082 | 0.0000 |
| VASP | r2scan+rvv10 | 600 | Zn1Se1 | 22.578 | 22 | −24.31067 | −0.238 | 0.0000 |
| VASP | r2scan+rvv10 (spin) | 500 | Na8Zn4Cl16 | 25.112 | 5 | −203.49900 |  | 0.0384 |
| VASP | r2scan+rvv10 | 600 | Na8Zn4Cl16 | 24.111 | 4 | −203.59006 | −0.005 | 0.0064 |
| VASP | r2scan+rvv10 | 600 | Na8Zn4Cl16 | 24.111 | 12 | −203.60371 | 0.084 | 0.0069 |
| VASP | r2scan+rvv10 (spin) | 500 | Mg4O8 | 9.434 | 8 | −85.56784 |  | 0.1088 |
| VASP | r2scan+rvv10 | 600 | Mg4O8 | 9.289 | 6 | −85.58660 | 0.085 | 0.0065 |
| VASP | r2scan+rvv10 | 600 | Mg4O8 | 9.289 | 22 | −85.58614 | 0.089 | 0.0067 |
| VASP | r2scan+rvv10 (spin) | 500 | Mg1O1 | 9.263 | 16 | −15.89598 |  | 0.0000 |
| VASP | r2scan+rvv10 | 600 | Mg1O1 | 9.173 | 16 | −15.89379 | 0.041 | 0.0000 |
| VASP | r2scan+rvv10 | 600 | Mg1O1 | 9.173 | 47 | −15.89402 | 0.042 | 0.0000 |
| VASP | r2scan+rvv10 (spin) | 500 | Mg12O12 | 9.341 | 7 | −189.66485 |  | 0.0317 |
| VASP | r2scan+rvv10 | 600 | Mg12O12 | 9.227 | 6 | −189.64492 | 0.024 | 0.0032 |
| VASP | r2scan+rvv10 | 600 | Mg12O12 | 9.227 | 14 | −189.64770 | 0.016 | 0.0028 |
| VASP | r2scan+rvv10 (spin) | 500 | Mg8O8 | 9.372 | 8 | −126.07959 |  | 0.0653 |
| VASP | r2scan+rvv10 | 600 | Mg8O8 | 9.251 | 8 | −126.07333 | 0.035 | 0.0068 |
| VASP | r2scan+rvv10 | 600 | Mg8O8 | 9.251 | 21 | −126.07384 | 0.040 | 0.0067 |
| VASP | r2scan+rvv10 (spin) | 500 | Mg1Cl2 | 23.414 | 10 | −22.14087 |  | 0.0087 |
| VASP | r2scan+rvv10 | 600 | Mg1Cl2 | 22.031 | 8 | −22.15665 | −0.005 | 0.0004 |
| VASP | r2scan+rvv10 | 600 | Mg1Cl2 | 22.031 | 40 | −22.15685 | 0.071 | 0.0010 |
| VASP | r2scan+rvv10 (spin) | 500 | Si3O6 | 12.652 | 13 | −88.07432 |  | 0.0494 |
| VASP | r2scan+rvv10 | 600 | Si3O6 | 12.206 | 7 | −88.09408 | −0.076 | 0.0245 |
| VASP | r2scan+rvv10 | 600 | Si3O6 | 12.206 | 27 | −88.09413 | −0.070 | 0.0245 |
| VASP | r2scan+rvv10 (spin) | 500 | Na6Mg1Cl8 | 23.144 | 3 | −102.00602 |  | 0.0344 |
| VASP | r2scan+rvv10 | 600 | Na6Mg1Cl8 | 22.393 | 3 | −102.03801 | 0.019 | 0.0000 |
| VASP | r2scan+rvv10 | 600 | Na6Mg1Cl8 | 22.393 | 8 | −102.05134 | 0.089 | 0.0017 |
| VASP | r2scan+rvv10 (spin) | 500 | Na4Mg2Cl8 | 22.209 | 8 | −97.45978 |  | 0.0152 |
| VASP | r2scan+rvv10 | 600 | Na4Mg2Cl8 | 21.554 | 6 | −97.49924 | 0.004 | 0.0131 |
| VASP | r2scan+rvv10 | 600 | Na4Mg2Cl8 | 21.554 | 22 | −97.50037 | 0.099 | 0.0131 |
